# A swap for S1: CsNa5O3

Its self-consistent runs, the preliminary ones and those for corrections included. Energies and band edges depend on the cutoff and k-points, and different programs and functionals share no zero. A gap that is reported also takes in k-points off these meshes
| Program | Functional | Cutoff (eV) | Cell | Å³/atom | k-points | Energy (eV) | Band edges on its mesh (eV) | Pressure (GPa) | Largest force (eV/Å) |
| --- | --- | --- | --- | --- | --- | --- | --- | --- | --- |
| Our DFT code | r2scan+rvv10 | 500 | Cs2Na10O6 | 15.853 | 10 | −29667.25249 | 4.8984 7.3566 | 0.212 | 0.0148 |
| Our DFT code | r2scan+rvv10 | 500 | Cs2Na10O6 | 15.954 | 10 | −29667.25418 | 4.8467 7.2796 | −0.005 | 0.0017 |
| Our DFT code | r2scan+rvv10 | 500 | Cs2Na10O6 | 15.954 | 25 | −29667.25436 | 4.8465 7.2796 | −0.004 | 0.0018 |
| Our DFT code | r2scan+rvv10 | 500 | Na50Cs10O30 | 15.954 | 5 | −148333.82548 | 5.2510 6.8844 | 0.827 | 0.0112 |
| Our DFT code | r2scan+rvv10 (spin) | 500 | Na50Cs10O30 | 15.954 | 5 | −148333.82548 | 5.2510 6.8844 | 0.827 | 0.0112 |
| Our DFT code | r2scan+rvv10 | 500 | Na50Cs10O30 | 15.954 | 5 | −148333.71765 | 4.9162 7.0987 | 0.631 | 0.0053 |
| Our DFT code | r2scan+rvv10 (spin) | 500 | Na50Cs10O30 | 15.954 | 5 | −148333.71765 | 4.9161 7.0987 | 0.630 | 0.0052 |
| Our DFT code | r2scan+rvv10 (spin) | 500 | Na50Cs10O30 | 15.954 | 5 | −148333.71765 | 4.9161 7.0987 | 0.631 | 0.0051 |
| Our DFT code | r2scan+rvv10 | 500 | Cs2Na10O6 | 15.954 | 24 | −29667.25433 | 4.8465 7.2796 | −0.004 | 0.0018 |
| Our DFT code | r2scan+rvv10 | 500 | Cs2Na10O6 | 15.954 | 10 | −29667.25418 | 4.8466 7.2796 |  |  |
| Our DFT code | r2scan+rvv10 | 500 | Cs2Na10O6 | 15.954 | 12 | −29667.25415 | 4.8464 7.2796 | −0.005 | 0.0018 |
| Our DFT code | r2scan+rvv10 | 500 | Na50Cs10O30 | 15.954 | 10 | −148333.82640 | 5.2512 6.8846 | 0.827 | 0.0113 |
| Our DFT code | r2scan+rvv10 | 500 | Na50Cs10O30 | 15.954 | 10 | −148333.71850 | 4.9163 7.0988 | 0.631 | 0.0050 |
| Our DFT code | r2scan+rvv10 | 500 | Cs10Na50O30 | 15.954 | 5 | −148336.27069 | 4.8472 7.2791 | −0.005 | 0.0082 |
